# A swap for S10: Rb9Ca5Sn4H27

Its self-consistent runs, the preliminary ones and those for corrections included. Energies and band edges depend on the cutoff and k-points, and different programs and functionals share no zero. A gap that is reported also takes in k-points off these meshes
| Program | Functional | Cutoff (eV) | Cell | Å³/atom | k-points | Energy (eV) | Band edges on its mesh (eV) | Pressure (GPa) | Largest force (eV/Å) |
| --- | --- | --- | --- | --- | --- | --- | --- | --- | --- |
| Our DFT code | r2scan+rvv10 | 500 | Rb9Ca5Sn4H27 | 19.862 | 10 | −63183.03995 | 3.5154 5.4625 | −0.052 | 0.0496 |
| Our DFT code | r2scan+rvv10 | 500 | Rb9Ca5Sn4H27 | 19.800 | 10 | −63183.04075 | 3.5374 5.4848 | −0.000 | 0.0010 |
| Our DFT code | r2scan+rvv10 | 500 | Rb9Ca5Sn4H27 | 19.800 | 26 | −63183.04087 | 3.5374 5.4848 | −0.000 | 0.0011 |
| Our DFT code | r2scan+rvv10 | 500 | Rb27Ca15Sn12H81 | 19.800 | 3 | −189548.62851 | 3.4064 5.4065 | 0.204 | 0.0069 |
| Our DFT code | r2scan+rvv10 (spin) | 500 | Rb27Ca15Sn12H81 | 19.800 | 3 | −189548.62851 | 3.4064 5.4065 | 0.204 | 0.0069 |
| Our DFT code | r2scan+rvv10 | 500 | Rb27Ca15Sn12H81 | 19.800 | 3 | −189548.70686 | 3.3515 5.3568 | 0.155 | 0.0090 |
| Our DFT code | r2scan+rvv10 (spin) | 500 | Rb27Ca15Sn12H81 | 19.800 | 3 | −189548.70686 | 3.3515 5.3568 | 0.155 | 0.0091 |
| Our DFT code | r2scan+rvv10 | 500 | Rb27Ca15Sn12H81 | 19.800 | 3 | −189548.90061 | 3.4775 5.4548 | 0.099 | 0.0050 |
| Our DFT code | r2scan+rvv10 (spin) | 500 | Rb27Ca15Sn12H81 | 19.800 | 3 | −189548.90061 | 3.4775 5.4548 | 0.099 | 0.0050 |
| Our DFT code | r2scan+rvv10 | 500 | Rb9Ca5Sn4H27 | 19.800 | 14 | −63183.04084 | 3.5374 5.4848 | −0.000 | 0.0011 |
| Our DFT code | r2scan+rvv10 | 500 | Rb9Ca5Sn4H27 | 19.800 | 10 | −63183.04075 | 3.5374 5.4848 |  |  |
| Our DFT code | r2scan+rvv10 | 500 | Rb9Ca5Sn4H27 | 19.800 | 7 | −63183.03823 | 3.5385 5.4854 | 0.001 | 0.0028 |
| Our DFT code | r2scan+rvv10 | 500 | Rb27Ca15Sn12H81 | 19.800 | 6 | −189548.90567 | 3.4769 5.4545 | 0.099 | 0.0066 |
| Our DFT code | r2scan+rvv10 | 500 | Rb27Ca15Sn12H81 | 19.800 | 3 | −189549.25118 | 3.5110 5.4400 | −0.072 | 0.0020 |
| Our DFT code | r2scan+rvv10 | 500 | Rb27Ca15Sn12H81 | 19.800 | 6 | −189549.25604 | 3.5105 5.4398 | −0.072 | 0.0037 |
